# A pull to the peak of the stress for S1: Mg5Sb4S2O9

Its self-consistent runs, the preliminary ones and those for corrections included. Energies and band edges depend on the cutoff and k-points, and different programs and functionals share no zero. A gap that is reported also takes in k-points off these meshes
| Program | Functional | Cutoff (eV) | Cell | Å³/atom | k-points | Energy (eV) | Band edges on its mesh (eV) | Pressure (GPa) | Largest force (eV/Å) |
| --- | --- | --- | --- | --- | --- | --- | --- | --- | --- |
| Our DFT code | r2scan+rvv10 | 500 | Mg10Sb8O18S4 | 16.160 | 10 | −85119.37764 | 6.1603 9.0038 | −0.012 | 0.0095 |
| Our DFT code | r2scan+rvv10 | 500 | Mg10Sb8O18S4 | 16.160 | 37 | −85119.37749 | 6.1758 8.9076 | −0.012 | 0.0095 |
| Our DFT code | r2scan+rvv10 | 500 | Mg10Sb8O18S4 | 16.231 | 16 | −85119.36811 | 6.1138 8.9237 | 0.005 | 0.0011 |
| Our DFT code | r2scan+rvv10 | 500 | Mg10Sb8O18S4 | 16.394 | 16 | −85119.35456 | 5.9932 8.8141 | −0.535 | 0.0005 |
| Our DFT code | r2scan+rvv10 | 500 | Mg10Sb8O18S4 | 16.394 | 16 | −85119.35577 | 5.9787 8.8120 | −0.446 | 0.0020 |
| Our DFT code | r2scan+rvv10 | 500 | Mg10Sb8O18S4 | 16.230 | 16 | −85119.35656 | 6.1368 8.9386 | −0.033 | 0.0008 |
| Our DFT code | r2scan+rvv10 | 500 | Mg10Sb8O18S4 | 16.230 | 16 | −85119.35967 | 6.1158 8.9382 | −0.046 | 0.0021 |
| Our DFT code | r2scan+rvv10 | 500 | Mg10Sb8O18S4 | 16.230 | 16 | −85119.35691 | 6.1264 8.9327 | 0.057 | 0.0025 |
| Our DFT code | r2scan+rvv10 | 500 | Mg10Sb8O18S4 | 16.271 | 16 | −85119.36940 | 6.0843 8.8970 | −0.132 | 0.0013 |
| Our DFT code | r2scan+rvv10 | 500 | Mg10Sb8O18S4 | 16.598 | 16 | −85119.26691 | 5.8603 8.6945 | −0.315 | 0.0004 |
| Our DFT code | r2scan+rvv10 | 500 | Mg10Sb8O18S4 | 16.633 | 16 | −85119.26763 | 5.8327 8.6699 | −0.405 | 0.0019 |
| Our DFT code | r2scan+rvv10 | 500 | Mg10Sb8O18S4 | 17.104 | 16 | −85119.03428 | 5.5213 8.3844 | −0.445 | 0.0008 |
| Our DFT code | r2scan+rvv10 | 500 | Mg10Sb8O18S4 | 17.145 | 16 | −85119.03830 | 5.4896 8.3524 | −0.528 | 0.0011 |
| Our DFT code | r2scan+rvv10 | 500 | Mg10Sb8O18S4 | 17.149 | 16 | −85119.03927 | 5.4843 8.3435 | −0.522 | 0.0009 |
| Our DFT code | r2scan+rvv10 | 500 | Mg10Sb8O18S4 | 17.142 | 16 | −85119.03958 | 5.4898 8.3435 | −0.499 | 0.0014 |
| Our DFT code | r2scan+rvv10 | 500 | Mg10Sb8O18S4 | 17.120 | 16 | −85119.04236 | 5.5048 8.3395 | −0.499 | 0.0007 |
| Our DFT code | r2scan+rvv10 | 500 | Mg10Sb8O18S4 | 16.880 | 16 | −85118.86103 | 5.6831 8.3902 | 0.264 | 0.0013 |
| Our DFT code | r2scan+rvv10 | 500 | Mg10Sb8O18S4 | 17.092 | 16 | −85119.04811 | 5.5223 8.3454 | −0.463 | 0.0020 |
| Our DFT code | r2scan+rvv10 | 500 | Mg10Sb8O18S4 | 17.070 | 16 | −85119.05010 | 5.5373 8.3533 | −0.419 | 0.0007 |
| Our DFT code | r2scan+rvv10 | 500 | Mg10Sb8O18S4 | 17.055 | 16 | −85119.05037 | 5.5478 8.3603 | −0.390 | 0.0006 |
| Our DFT code | r2scan+rvv10 | 500 | Mg10Sb8O18S4 | 17.055 | 16 | −85119.05037 | 5.5477 8.3608 | −0.393 | 0.0016 |
| Our DFT code | r2scan+rvv10 | 500 | Mg10Sb8O18S4 | 16.453 | 16 | −85119.33100 | 5.9565 8.7821 | −0.299 | 0.0017 |
| Our DFT code | r2scan+rvv10 | 500 | Mg10Sb8O18S4 | 16.450 | 16 | −85119.33100 | 5.9589 8.7841 | −0.292 | 0.0003 |
| Our DFT code | r2scan+rvv10 | 500 | Mg10Sb8O18S4 | 16.847 | 16 | −85119.15078 | 5.6858 8.5229 | −0.345 | 0.0011 |
| Our DFT code | r2scan+rvv10 | 500 | Mg10Sb8O18S4 | 16.888 | 16 | −85119.15837 | 5.6587 8.5072 | −0.466 | 0.0015 |
| Our DFT code | r2scan+rvv10 | 500 | Mg10Sb8O18S4 | 16.895 | 16 | −85119.15895 | 5.6546 8.5063 | −0.492 | 0.0022 |
| Our DFT code | r2scan+rvv10 | 500 | Mg10Sb8O18S4 | 16.764 | 16 | −85119.21578 | 5.7425 8.5877 | −0.459 | 0.0012 |
| Our DFT code | r2scan+rvv10 | 500 | Mg10Sb8O18S4 | 16.976 | 16 | −85119.09429 | 5.5999 8.4395 | −0.376 | 0.0008 |
| Our DFT code | r2scan+rvv10 | 500 | Mg10Sb8O18S4 | 17.009 | 16 | −85119.09849 | 5.5776 8.4294 | −0.468 | 0.0013 |
| Our DFT code | r2scan+rvv10 | 500 | Mg10Sb8O18S4 | 17.031 | 16 | −85119.09885 | 5.5634 8.4231 | −0.535 | 0.0009 |
| Our DFT code | r2scan+rvv10 | 500 | Mg10Sb8O18S4 | 17.022 | 16 | −85119.09933 | 5.5694 8.4262 | −0.505 | 0.0017 |
